# HSE06 in a strained film for S2: RbXeF3

Its self-consistent runs, the preliminary ones and those for corrections included. Energies and band edges depend on the cutoff and k-points, and different programs and functionals share no zero. A gap that is reported also takes in k-points off these meshes
| Program | Functional | Cutoff (eV) | Cell | Å³/atom | k-points | Energy (eV) | Band edges on its mesh (eV) | Pressure (GPa) | Largest force (eV/Å) |
| --- | --- | --- | --- | --- | --- | --- | --- | --- | --- |
| Our DFT code | r2scan+rvv10 | 500 | Rb4Xe4F12 | 20.596 | 27 | −44460.21441 | 2.6634 4.4965 | −0.075 | 0.0006 |
| Our DFT code | r2scan+rvv10 | 500 | Rb4Xe4F12 | 20.803 | 27 | −44460.20456 | 2.5823 4.3957 | −0.360 | 0.0006 |
| Our DFT code | r2scan+rvv10 | 500 | Rb4Xe4F12 | 20.803 | 27 | −44460.20716 | 2.5906 4.4156 | −0.308 | 0.0013 |
| Our DFT code | r2scan+rvv10 | 500 | Rb4Xe4F12 | 20.803 | 27 | −44460.20905 | 2.5963 4.3902 | −0.254 | 0.0004 |
| Our DFT code | r2scan+rvv10 | 500 | Rb4Xe4F12 | 20.489 | 27 | −44460.21211 | 2.7095 4.5370 | 0.109 | 0.0013 |
| Our DFT code | r2scan+rvv10 | 500 | Rb4Xe4F12 | 20.703 | 27 | −44460.20982 | 2.6183 4.4562 | −0.251 | 0.0007 |
| Our DFT code | hse06 | 500 | Rb4Xe4F12 | 20.596 | 12 | −44382.15057 | 1.7206 4.9003 |  |  |
| Our DFT code | r2scan+rvv10 | 500 | Rb4Xe4F12 | 20.489 | 12 | −44460.21203 | 2.7094 4.5532 |  |  |
| Our DFT code | r2scan+rvv10 | 500 | Rb4Xe4F12 | 20.596 | 12 | −44460.21433 | 2.6633 4.5028 |  |  |
| Our DFT code | r2scan+rvv10 | 500 | Rb4Xe4F12 | 20.703 | 12 | −44460.20982 | 2.6182 4.4531 |  |  |
| Our DFT code | hse06 | 500 | Rb4Xe4F12 | 20.489 | 12 | −44382.14761 | 1.7753 4.9877 |  |  |
| Our DFT code | hse06 | 500 | Rb4Xe4F12 | 20.596 | 12 | −44382.17188 | 1.7300 4.9367 |  |  |
| Our DFT code | hse06 | 500 | Rb4Xe4F12 | 20.703 | 12 | −44382.18918 | 1.6859 4.8863 |  |  |
